# A search for the first reaction for F1-1: Co3Mo5F26

Its self-consistent runs, the preliminary ones and those for corrections included. Energies and band edges depend on the cutoff and k-points, and different programs and functionals share no zero
| Program | Functional | Cutoff (eV) | Cell | Å³/atom | k-points | Energy (eV) | Pressure (GPa) | Largest force (eV/Å) |
| --- | --- | --- | --- | --- | --- | --- | --- | --- |
| VASP | r2scan+rvv10 (spin) | 500 | Mo4F20 | 14.004 | 9 | −227.43891 |  | 0.3297 |
| VASP | r2scan+rvv10 (spin) | 600 | Mo4F20 | 13.338 | 9 | −227.47982 | −0.033 | 0.0241 |
| VASP | r2scan+rvv10 (spin) | 600 | Mo4F20 | 13.338 | 34 | −227.47934 | −0.067 | 0.0242 |
| VASP | r2scan+rvv10 | 500 | Mo4F20 | 13.338 | 14 | −226.17374 |  | 0.6537 |
| VASP | r2scan+rvv10 (spin) | 500 | Mo4F20 | 13.338 | 14 | −227.50679 |  | 0.0232 |
| VASP | r2scan+rvv10 (spin) | 500 | Mo4F20 | 13.338 | 14 | −227.61732 |  | 0.2264 |
| VASP | r2scan+rvv10 (spin) | 500 | Mo4F20 | 13.338 | 19 | −227.55127 |  | 0.1337 |
| VASP | r2scan+rvv10 (spin) | 600 | Mo4F20 | 13.338 | 24 | −227.58987 | −0.290 | 0.2327 |
| VASP | r2scan+rvv10 (spin) | 500 | Mo2F6 | 13.770 | 10 | −90.77769 |  | 0.5254 |
| VASP | r2scan+rvv10 (spin) | 600 | Mo2F6 | 13.277 | 6 | −90.96695 | −0.129 | 0.0113 |
| VASP | r2scan+rvv10 | 500 | Mo2F6 | 13.277 | 10 | −87.53663 |  | 0.4971 |
| VASP | r2scan+rvv10 (spin) | 500 | Mo2F6 | 13.277 | 10 | −90.98574 |  | 0.0025 |
| VASP | r2scan+rvv10 (spin) | 500 | Mo2F6 | 13.277 | 10 | −91.04104 |  | 0.0966 |
| VASP | r2scan+rvv10 (spin) | 500 | Mo4F12 | 13.277 | 16 | −182.00778 |  | 0.1097 |
| VASP | r2scan+rvv10 (spin) | 500 | Mo2F6 | 13.277 | 13 | −90.98682 |  | 0.0016 |
| VASP | r2scan+rvv10 (spin) | 500 | Mo4F12 | 13.277 | 16 | −182.04532 |  | 0.0914 |
| VASP | r2scan+rvv10 (spin) | 600 | Mo2F6 | 13.277 | 28 | −91.02405 | −0.836 | 0.1030 |
| VASP | r2scan+rvv10 (spin) | 500 | Co1Mo1F6 | 12.900 | 14 | −77.17605 |  | 0.1025 |
| VASP | r2scan+rvv10 (spin) | 600 | Co1Mo1F6 | 12.525 | 18 | −77.68473 | 0.217 | 0.0330 |
| VASP | r2scan+rvv10 (spin) | 600 | Co1Mo1F6 | 12.525 | 40 | −77.23046 | −0.192 | 0.0865 |
| VASP | r2scan+rvv10 | 500 | Co1Mo1F6 | 12.525 | 30 | −75.30320 |  | 0.3830 |
| VASP | r2scan+rvv10 (spin) | 500 | Co1Mo1F6 | 12.525 | 30 | −77.20940 |  | 0.0932 |
| VASP | r2scan+rvv10 (spin) | 500 | Co1Mo1F6 | 12.525 | 30 | −76.87862 |  | 0.2607 |
| VASP | r2scan+rvv10 (spin) | 500 | Co1Mo1F6 | 12.525 | 30 | −77.78345 |  | 0.0364 |
| VASP | r2scan+rvv10 (spin) | 500 | Co2Mo2F12 | 12.525 | 52 | −155.40467 |  | 0.1014 |
| VASP | r2scan+rvv10 (spin) | 500 | Co1Mo1F6 | 12.525 | 36 | −77.20662 |  | 0.0873 |
| VASP | r2scan+rvv10 (spin) | 500 | Co2Mo2F12 | 12.525 | 15 | −154.58247 |  | 0.4532 |
| VASP | r2scan+rvv10 (spin) | 500 | Co2Mo2F12 | 12.525 | 52 | −154.83948 |  | 0.4315 |
| VASP | r2scan+rvv10 (spin) | 500 | Co2Mo2F12 | 12.525 | 52 | −155.46025 |  | 0.1974 |
| VASP | r2scan+rvv10 (spin) | 600 | Co1Mo1F6 | 12.425 | 14 | −77.80606 | −0.088 | 0.0006 |
| VASP | r2scan+rvv10 (spin) | 600 | Co1Mo1F6 | 12.425 | 40 | −77.45548 | −1.536 | 0.1847 |
| VASP | r2scan+rvv10 (spin) | 600 | Co1Mo1F6 | 12.425 | 78 | −77.80630 | −0.081 | 0.0006 |
| VASP | r2scan+rvv10 (spin) | 500 | Mo1Pt15 | 15.326 | 8 | −794.40228 |  | 0.1048 |
| VASP | r2scan+rvv10 | 600 | Mo1Pt15 | 15.097 | 11 | −794.30005 | −0.014 | 0.0034 |
| VASP | r2scan+rvv10 (spin) | 500 | Mo1Pt15 | 15.097 | 18 | −794.41127 |  | 0.0709 |
| VASP | r2scan+rvv10 | 500 | Mo1Pt15 | 15.097 | 18 | −794.41127 |  | 0.0692 |
| VASP | r2scan+rvv10 | 600 | Mo1Pt15 | 15.097 | 30 | −794.50477 | 0.434 | 0.0746 |
